# A search for the easiest hydrolysis for S634: Li2Cr2AsBr5

Its self-consistent runs, the preliminary ones and those for corrections included. Energies and band edges depend on the cutoff and k-points, and different programs and functionals share no zero
| Program | Functional | Cutoff (eV) | Cell | Å³/atom | k-points | Energy (eV) | Pressure (GPa) | Largest force (eV/Å) |
| --- | --- | --- | --- | --- | --- | --- | --- | --- |
| VASP | r2scan+rvv10 (spin) | 500 | Cr2As2 | 17.035 | 10 | −63.15296 |  | 0.0000 |
| VASP | r2scan+rvv10 (spin) | 600 | Cr2As2 | 16.825 | 21 | −63.16899 | −0.046 | 0.0000 |
| VASP | r2scan+rvv10 (spin) | 500 | Cr2As2 | 16.825 | 48 | −63.05713 |  | 0.0000 |
| VASP | r2scan+rvv10 (spin) | 500 | Cr2As2 | 16.825 | 48 | −63.13677 |  | 0.0000 |
| VASP | r2scan+rvv10 (spin) | 500 | Cr4As4 | 16.825 | 62 | −126.16282 |  | 0.4592 |
| VASP | r2scan+rvv10 (spin) | 500 | Cr2As2 | 16.825 | 56 | −63.13939 |  | 0.0000 |
| VASP | r2scan+rvv10 (spin) | 500 | Cr4As4 | 16.825 | 72 | −126.08857 |  | 0.0949 |
| VASP | r2scan+rvv10 (spin) | 500 | Cr4As4 | 16.825 | 72 | −126.21625 |  | 0.1331 |
| VASP | r2scan+rvv10 (spin) | 600 | Cr2As2 | 16.505 | 21 | −63.23764 | −0.029 | 0.0000 |
| VASP | r2scan+rvv10 (spin) | 600 | Cr2As2 | 16.508 | 21 | −63.23779 | 0.079 | 0.0000 |
| VASP | r2scan+rvv10 (spin) | 600 | Cr2As2 | 16.508 | 144 | −63.23850 | −0.001 | 0.0000 |
| VASP | r2scan+rvv10 (spin) | 600 | Cr2As2 | 16.825 | 135 | −63.17281 | 0.034 | 0.0000 |
| VASP | r2scan+rvv10 (spin) | 500 | Cr2As2 | 17.035 | 48 | −63.13419 |  | 0.0000 |
| VASP | r2scan+rvv10 (spin) | 500 | Cr2As2 | 17.035 | 48 | −63.01697 |  | 0.0000 |
| VASP | r2scan+rvv10 (spin) | 500 | Cr4As4 | 17.035 | 62 | −126.13546 |  | 0.4251 |
| VASP | r2scan+rvv10 (spin) | 500 | Cr2As2 | 17.035 | 56 | −63.13803 |  | 0.0000 |
| VASP | r2scan+rvv10 (spin) | 600 | Cr4As4 | 16.454 | 17 | −126.33885 | 0.027 | 0.0240 |
| VASP | r2scan+rvv10 (spin) | 600 | Cr4As4 | 16.454 | 77 | −126.33026 | 0.144 | 0.0300 |
| VASP | r2scan+rvv10 (spin) | 500 | Cr2As2 | 16.508 | 48 | −62.97388 |  | 0.0000 |
| VASP | r2scan+rvv10 (spin) | 500 | Cr2As2 | 16.508 | 48 | −63.20445 |  | 0.0000 |
| VASP | r2scan+rvv10 (spin) | 500 | Cr4As4 | 16.508 | 62 | −125.88849 |  | 0.7941 |
| VASP | r2scan+rvv10 (spin) | 500 | Cr2As2 | 16.508 | 56 | −62.97702 |  | 0.0000 |
| VASP | r2scan+rvv10 (spin) | 600 | Cr4As4 | 16.474 | 17 | −126.33800 | −0.006 | 0.0018 |
| VASP | r2scan+rvv10 (spin) | 600 | Cr4As4 | 16.462 | 17 | −126.33887 | 0.097 | 0.0014 |
| VASP | r2scan+rvv10 (spin) | 600 | Cr4As4 | 16.462 | 77 | −126.33048 | 0.087 | 0.0086 |
| VASP | r2scan+rvv10 (spin) | 500 | Cr2Br6 | 28.369 | 5 | −119.93638 |  | 0.0331 |
| VASP | r2scan+rvv10 (spin) | 600 | Cr2Br6 | 26.500 | 4 | −120.01671 | −0.011 | 0.0011 |
| VASP | r2scan+rvv10 | 500 | Cr2Br6 | 26.500 | 5 | −114.64645 |  | 0.4877 |
| VASP | r2scan+rvv10 (spin) | 500 | Cr2Br6 | 26.500 | 5 | −119.98252 |  | 0.0051 |
| VASP | r2scan+rvv10 (spin) | 500 | Cr2Br6 | 26.500 | 5 | −119.95064 |  | 0.0162 |
| VASP | r2scan+rvv10 (spin) | 500 | Cr4Br12 | 26.500 | 4 | −239.95927 |  | 0.0068 |
| VASP | r2scan+rvv10 (spin) | 500 | Cr2Br6 | 26.500 | 8 | −119.98246 |  | 0.0043 |
| VASP | r2scan+rvv10 (spin) | 500 | Cr4Br12 | 26.500 | 4 | −239.89884 |  | 0.0159 |
| VASP | r2scan+rvv10 (spin) | 600 | Cr2Br6 | 26.500 | 19 | −120.01570 | 0.071 | 0.0032 |
| VASP | r2scan+rvv10 (spin) | 500 | Li1Br1 | 20.878 | 10 | −20.60768 |  | 0.0000 |
| VASP | r2scan+rvv10 | 600 | Li1Br1 | 20.242 | 8 | −20.60864 | 0.021 | 0.0000 |
| VASP | r2scan+rvv10 | 600 | Li1Br1 | 20.242 | 29 | −20.61835 | −0.082 | 0.0000 |
| VASP | r2scan+rvv10 (spin) | 500 | Cr4As4 | 17.198 | 12 | −126.29397 |  | 0.0403 |
| VASP | r2scan+rvv10 (spin) | 600 | Cr4As4 | 16.804 | 16 | −126.35345 | −0.010 | 0.0046 |
| VASP | r2scan+rvv10 (spin) | 500 | Cr4As4 | 16.804 | 40 | −126.21651 |  | 0.1267 |
| VASP | r2scan+rvv10 (spin) | 500 | Cr4As4 | 16.804 | 40 | −126.27616 |  | 0.0069 |
| VASP | r2scan+rvv10 (spin) | 500 | Cr4As4 | 16.804 | 40 | −126.10564 |  | 0.0912 |
| VASP | r2scan+rvv10 (spin) | 500 | Cr4As4 | 16.804 | 40 | −126.10186 |  | 0.0050 |
| VASP | r2scan+rvv10 (spin) | 500 | Cr8As8 | 16.804 | 53 | −252.35322 |  | 0.4127 |
| VASP | r2scan+rvv10 (spin) | 500 | Cr4As4 | 16.804 | 48 | −126.27965 |  | 0.0109 |
| VASP | r2scan+rvv10 (spin) | 500 | Cr8As8 | 16.804 | 36 | −252.20246 |  | 0.1011 |
| VASP | r2scan+rvv10 (spin) | 500 | Cr4As4 | 16.804 | 46 | −126.28411 |  | 0.0016 |
| VASP | r2scan+rvv10 (spin) | 500 | Cr8As8 | 16.804 | 30 | −252.12282 |  | 0.3834 |
| VASP | r2scan+rvv10 (spin) | 500 | Cr4As4 | 16.804 | 48 | −126.27938 |  | 0.0082 |
| VASP | r2scan+rvv10 (spin) | 600 | Cr4As4 | 16.508 | 16 | −126.46461 | 0.080 | 0.0061 |
| VASP | r2scan+rvv10 (spin) | 600 | Cr4As4 | 16.554 | 18 | −126.47375 | −0.088 | 0.0086 |
| VASP | r2scan+rvv10 (spin) | 600 | Cr4As4 | 16.554 | 75 | −126.47436 | −0.288 | 0.0062 |
| VASP | r2scan+rvv10 (spin) | 600 | Cr4As4 | 16.804 | 72 | −126.34653 | 0.158 | 0.0036 |
| VASP | r2scan+rvv10 (spin) | 500 | Cr4As4 | 17.198 | 40 | −126.23520 |  | 0.0303 |
| VASP | r2scan+rvv10 (spin) | 500 | Cr4As4 | 17.198 | 40 | −126.02494 |  | 0.0778 |
| VASP | r2scan+rvv10 (spin) | 500 | Cr4As4 | 17.198 | 40 | −126.17610 |  | 0.0930 |
| VASP | r2scan+rvv10 (spin) | 600 | Cr4As4 | 16.414 | 16 | −126.36584 | 0.047 | 0.0118 |
| VASP | r2scan+rvv10 (spin) | 600 | Cr4As4 | 16.414 | 72 | −126.36184 | 0.259 | 0.0135 |
| VASP | r2scan+rvv10 (spin) | 500 | Cr4As4 | 16.554 | 40 | −125.93014 |  | 0.0119 |
| VASP | r2scan+rvv10 (spin) | 500 | Cr4As4 | 16.554 | 40 | −126.09477 |  | 0.0491 |
| VASP | r2scan+rvv10 (spin) | 500 | Cr4As4 | 16.554 | 40 | −125.55399 |  | 0.1756 |
| VASP | r2scan+rvv10 (spin) | 500 | Cr4As4 | 16.554 | 40 | −126.39313 |  | 0.0056 |
| VASP | r2scan+rvv10 (spin) | 500 | Cr8As8 | 16.554 | 33 | −252.17368 |  | 0.1579 |
| VASP | r2scan+rvv10 (spin) | 500 | Cr4As4 | 16.554 | 46 | −125.92228 |  | 0.0159 |
| VASP | r2scan+rvv10 (spin) | 500 | Cr8As8 | 16.554 | 30 | −252.10234 |  | 0.6568 |
| VASP | r2scan+rvv10 (spin) | 500 | Cr4As4 | 16.554 | 48 | −125.92311 |  | 0.0028 |
| VASP | r2scan+rvv10 (spin) | 500 | Cr2Br6 | 31.342 | 5 | −119.78610 |  | 0.0491 |
| VASP | r2scan+rvv10 (spin) | 600 | Cr2Br6 | 26.516 | 4 | −120.01692 | −0.065 | 0.0121 |
| VASP | r2scan+rvv10 (spin) | 600 | Cr2Br6 | 26.515 | 4 | −120.01677 | 0.003 | 0.0026 |
| VASP | r2scan+rvv10 | 500 | Cr2Br6 | 26.515 | 5 | −114.64649 |  | 0.4923 |
| VASP | r2scan+rvv10 (spin) | 500 | Cr2Br6 | 26.515 | 5 | −119.98249 |  | 0.0044 |
| VASP | r2scan+rvv10 (spin) | 500 | Cr2Br6 | 26.515 | 5 | −119.95058 |  | 0.0202 |
| VASP | r2scan+rvv10 (spin) | 500 | Cr4Br12 | 26.515 | 4 | −239.95920 |  | 0.0054 |
| VASP | r2scan+rvv10 (spin) | 500 | Cr2Br6 | 26.515 | 8 | −119.98245 |  | 0.0040 |
| VASP | r2scan+rvv10 (spin) | 500 | Cr4Br12 | 26.515 | 4 | −239.89869 |  | 0.0189 |
| VASP | r2scan+rvv10 (spin) | 600 | Cr2Br6 | 26.515 | 19 | −120.01572 | 0.069 | 0.0012 |
| VASP | r2scan+rvv10 (spin) | 500 | Cr2Br6 | 31.342 | 14 | −119.78608 |  | 0.0490 |
| VASP | r2scan+rvv10 (spin) | 500 | Cr2Br6 | 31.342 | 14 | −119.75584 |  | 0.0468 |
| VASP | r2scan+rvv10 (spin) | 500 | Cr4Br12 | 31.342 | 8 | −239.57105 |  | 0.0500 |
| VASP | r2scan+rvv10 (spin) | 500 | Li5Cr1Br8 | 22.853 | 7 | −163.01836 |  | 0.0618 |
| VASP | r2scan+rvv10 (spin) | 600 | Li5Cr1Br8 | 22.513 | 5 | −163.02250 | 0.004 | 0.0132 |
| VASP | r2scan+rvv10 | 500 | Li5Cr1Br8 | 22.513 | 7 | −159.95275 |  | 0.2391 |
| VASP | r2scan+rvv10 (spin) | 500 | Li5Cr1Br8 | 22.513 | 7 | −163.02777 |  | 0.0129 |
| VASP | r2scan+rvv10 (spin) | 500 | Li10Cr2Br16 | 22.513 | 6 | −326.05389 |  | 0.0160 |
| VASP | r2scan+rvv10 (spin) | 500 | Li5Cr1Br8 | 22.513 | 10 | −163.02718 |  | 0.0129 |
| VASP | r2scan+rvv10 (spin) | 600 | Li5Cr1Br8 | 22.513 | 18 | −163.06741 | −0.060 | 0.0140 |
| VASP | r2scan+rvv10 | 600 | O1H2 | 650.000 | 1 | −15.06425 | −0.002 | 0.0013 |
| VASP | r2scan+rvv10 | 600 | O1H2 | 650.000 | 1 | −15.06427 | −0.002 | 0.0012 |
| VASP | r2scan+rvv10 | 600 | H1Br1 | 975.000 | 1 | −16.70240 | −0.000 | 0.0005 |
| VASP | r2scan+rvv10 (spin) | 500 | Cr2As4 | 18.220 | 16 | −91.52855 |  | 0.1963 |
| VASP | r2scan+rvv10 (spin) | 600 | Cr2As4 | 18.107 | 22 | −91.63935 | 0.039 | 0.0030 |
| VASP | r2scan+rvv10 | 500 | Cr2As4 | 18.107 | 52 | −89.02274 |  | 1.3159 |
| VASP | r2scan+rvv10 (spin) | 500 | Cr2As4 | 18.107 | 52 | −91.60648 |  | 0.0433 |
| VASP | r2scan+rvv10 (spin) | 500 | Cr2As4 | 18.107 | 52 | −91.37371 |  | 0.0257 |
| VASP | r2scan+rvv10 (spin) | 500 | Cr4As8 | 18.107 | 39 | −183.63774 |  | 0.2136 |
| VASP | r2scan+rvv10 (spin) | 500 | Cr2As4 | 18.107 | 54 | −91.60196 |  | 0.0247 |
| VASP | r2scan+rvv10 (spin) | 500 | Cr4As8 | 18.107 | 40 | −183.08597 |  | 0.2201 |
| VASP | r2scan+rvv10 (spin) | 500 | Cr4As8 | 18.107 | 30 | −183.63078 |  | 0.2247 |
| VASP | r2scan+rvv10 (spin) | 500 | Cr2As4 | 18.107 | 54 | −91.60438 |  | 0.0528 |
| VASP | r2scan+rvv10 (spin) | 500 | Cr4As8 | 18.107 | 27 | −183.67702 |  | 0.2107 |
| VASP | r2scan+rvv10 (spin) | 500 | Cr2As4 | 18.107 | 54 | −91.60606 |  | 0.0795 |
| VASP | r2scan+rvv10 (spin) | 500 | Cr4As8 | 18.107 | 39 | −183.66377 |  | 0.2329 |
| VASP | r2scan+rvv10 (spin) | 500 | Cr2As4 | 18.107 | 54 | −91.60619 |  | 0.0780 |
| VASP | r2scan+rvv10 (spin) | 600 | Cr4As8 | 17.456 | 10 | −183.90784 | 0.043 | 0.0065 |
| VASP | r2scan+rvv10 (spin) | 600 | Cr4As8 | 17.497 | 12 | −183.92951 | −0.030 | 0.0132 |
| VASP | r2scan+rvv10 (spin) | 600 | Cr4As8 | 17.456 | 74 | −183.92576 | 0.244 | 0.0254 |
| VASP | r2scan+rvv10 (spin) | 600 | Cr4As8 | 17.497 | 51 | −183.93603 | 0.102 | 0.0259 |
| VASP | r2scan+rvv10 (spin) | 500 | Cr2As4 | 18.220 | 52 | −91.56473 |  | 0.2118 |
| VASP | r2scan+rvv10 (spin) | 500 | Cr2As4 | 18.220 | 52 | −91.30899 |  | 0.1459 |
| VASP | r2scan+rvv10 (spin) | 500 | Cr4As8 | 18.220 | 39 | −183.38248 |  | 0.1250 |
| VASP | r2scan+rvv10 (spin) | 500 | Cr2As4 | 18.220 | 54 | −91.55860 |  | 0.2127 |
| VASP | r2scan+rvv10 (spin) | 500 | Cr2As4 | 17.497 | 54 | −91.50787 |  | 0.2661 |
| VASP | r2scan+rvv10 (spin) | 500 | Cr2As4 | 17.497 | 54 | −91.34654 |  | 0.2597 |
| VASP | r2scan+rvv10 (spin) | 500 | Cr4As8 | 17.497 | 39 | −183.84672 |  | 0.0421 |
| VASP | r2scan+rvv10 (spin) | 500 | Cr2As4 | 17.497 | 54 | −91.49733 |  | 0.1645 |
| VASP | r2scan+rvv10 (spin) | 500 | Cr4As8 | 17.497 | 27 | −183.86088 |  | 0.0756 |
| VASP | r2scan+rvv10 (spin) | 500 | Cr2As4 | 17.497 | 54 | −91.50721 |  | 0.2649 |
| VASP | r2scan+rvv10 (spin) | 500 | Cr4O6 | 9.773 | 13 | −125.14555 |  | 0.0436 |
| VASP | r2scan+rvv10 (spin) | 600 | Cr4O6 | 9.686 | 10 | −125.20748 | 0.102 | 0.0005 |
| VASP | r2scan+rvv10 | 500 | Cr4O6 | 9.686 | 13 | −117.00098 |  | 1.2994 |
| VASP | r2scan+rvv10 (spin) | 500 | Cr4O6 | 9.686 | 13 | −125.14691 |  | 0.0029 |
| VASP | r2scan+rvv10 (spin) | 500 | Cr4O6 | 9.686 | 13 | −125.13954 |  | 0.4577 |
| VASP | r2scan+rvv10 (spin) | 500 | Cr4O6 | 9.686 | 13 | −125.25606 |  | 0.2017 |
| VASP | r2scan+rvv10 (spin) | 500 | Cr4O6 | 9.686 | 13 | −125.39213 |  | 0.3998 |
| VASP | r2scan+rvv10 (spin) | 500 | Cr8O12 | 9.686 | 16 | −250.62409 |  | 0.5019 |
| VASP | r2scan+rvv10 (spin) | 600 | Cr4O6 | 9.569 | 10 | −125.51719 | 0.011 | 0.0075 |
| VASP | r2scan+rvv10 (spin) | 600 | Cr8O12 | 9.587 | 8 | −250.88161 | 0.010 | 0.0080 |
